# HSE06 under pressure for F1-1: Y3Ga5B8O24

Its self-consistent runs, the preliminary ones and those for corrections included. Energies and band edges depend on the cutoff and k-points, and different programs and functionals share no zero. A gap that is reported also takes in k-points off these meshes
| Program | Functional | Cutoff (eV) | Cell | Å³/atom | k-points | Energy (eV) | Band edges on its mesh (eV) | Pressure (GPa) | Largest force (eV/Å) |
| --- | --- | --- | --- | --- | --- | --- | --- | --- | --- |
| Our DFT code | r2scan+rvv10 | 500 | Y3Ga5B8O24 | 9.689 | 50 | −45457.57174 | 6.9387 12.0233 | −0.424 | 0.0003 |
| Our DFT code | r2scan+rvv10 | 500 | Y3Ga5B8O24 | 9.787 | 50 | −45457.51640 | 6.7933 11.7824 | −2.459 | 0.0009 |
| Our DFT code | r2scan+rvv10 | 500 | Y3Ga5B8O24 | 9.787 | 50 | −45457.51873 | 6.8189 11.7886 | −2.451 | 0.0010 |
| Our DFT code | r2scan+rvv10 | 500 | Y3Ga5B8O24 | 9.787 | 50 | −45457.53439 | 6.8172 11.7980 | −1.935 | 0.0007 |
| Our DFT code | r2scan+rvv10 | 500 | Y3Ga5B8O24 | 9.689 | 50 | −45457.55431 | 6.9366 12.0367 | −0.406 | 0.0004 |
| Our DFT code | r2scan+rvv10 | 500 | Y3Ga5B8O24 | 9.689 | 50 | −45457.55373 | 6.9326 12.0305 | −0.382 | 0.0008 |
| Our DFT code | r2scan+rvv10 | 500 | Y3Ga5B8O24 | 9.689 | 50 | −45457.54706 | 6.9447 12.0389 | −0.359 | 0.0008 |
| Our DFT code | r2scan+rvv10 | 500 | Y3Ga5B8O24 | 9.497 | 50 | −45457.50342 | 7.1991 12.4883 | 3.328 | 0.0010 |
| Our DFT code | r2scan+rvv10 | 500 | Y3Ga5B8O24 | 9.885 | 50 | −45457.46647 | 6.6862 11.5675 | −3.844 | 0.0015 |
| Our DFT code | hse06 | 500 | Y3Ga5B8O24 | 9.689 | 10 | −45374.82038 | 6.0665 12.3856 |  |  |
| Our DFT code | r2scan+rvv10 | 500 | Y3Ga5B8O24 | 9.497 | 16 | −45457.50347 | 7.1506 12.4883 |  |  |
| Our DFT code | r2scan+rvv10 | 500 | Y3Ga5B8O24 | 9.689 | 16 | −45457.57170 | 6.8917 12.0233 |  |  |
| Our DFT code | r2scan+rvv10 | 500 | Y3Ga5B8O24 | 9.885 | 13 | −45457.46641 | 6.6730 11.5675 |  |  |
| Our DFT code | hse06 | 500 | Y3Ga5B8O24 | 9.497 | 10 | −45374.68041 | 6.3192 12.8707 |  |  |
| Our DFT code | hse06 | 500 | Y3Ga5B8O24 | 9.689 | 10 | −45374.81436 | 6.0664 12.4050 |  |  |
| Our DFT code | hse06 | 500 | Y3Ga5B8O24 | 9.885 | 10 | −45374.77690 | 5.8229 11.9478 |  |  |
